# A search for the first reaction for S3: Sr5Ge2Cl2

Its self-consistent runs, the preliminary ones and those for corrections included. Energies and band edges depend on the cutoff and k-points, and different programs and functionals share no zero
| Program | Functional | Cutoff (eV) | Cell | Å³/atom | k-points | Energy (eV) | Pressure (GPa) | Largest force (eV/Å) |
| --- | --- | --- | --- | --- | --- | --- | --- | --- |
| VASP | r2scan+rvv10 (spin) | 500 | Sr1Cl2 | 28.430 | 8 | −39.74294 |  | 0.0000 |
| VASP | r2scan+rvv10 | 600 | Sr1Cl2 | 27.998 | 8 | −39.74831 | −0.010 | 0.0000 |
| VASP | r2scan+rvv10 | 600 | Sr1Cl2 | 27.998 | 16 | −39.74834 | 0.054 | 0.0000 |
| VASP | r2scan+rvv10 (spin) | 500 | Sr8Ge4 | 33.486 | 6 | −218.10864 |  | 0.0395 |
| VASP | r2scan+rvv10 | 600 | Sr8Ge4 | 33.112 | 6 | −218.11987 | −0.012 | 0.0045 |
| VASP | r2scan+rvv10 | 600 | Sr8Ge4 | 33.112 | 18 | −218.18516 | 0.043 | 0.0108 |
| VASP | r2scan+rvv10 (spin) | 500 | Sr4Cl8 | 25.865 | 9 | −159.07157 |  | 0.0276 |
| VASP | r2scan+rvv10 | 600 | Sr4Cl8 | 25.288 | 6 | −159.10204 | 0.018 | 0.0057 |
| VASP | r2scan+rvv10 | 600 | Sr4Cl8 | 25.288 | 20 | −159.10289 | 0.094 | 0.0059 |
| VASP | r2scan+rvv10 (spin) | 500 | Sr5Al9 | 25.178 | 4 | −162.19208 |  | 0.1950 |
| VASP | r2scan+rvv10 | 600 | Sr5Al9 | 25.034 | 8 | −162.16054 | 0.015 | 0.0035 |
| VASP | r2scan+rvv10 | 600 | Sr5Al9 | 25.034 | 28 | −162.00154 | −0.081 | 0.1249 |
| VASP | r2scan+rvv10 (spin) | 500 | Sr3Al2Ge2 | 28.280 | 9 | −103.09730 |  | 0.0633 |
| VASP | r2scan+rvv10 | 600 | Sr3Al2Ge2 | 27.952 | 14 | −103.14876 | −0.005 | 0.0132 |
| VASP | r2scan+rvv10 | 600 | Sr3Al2Ge2 | 27.952 | 57 | −103.16547 | 0.031 | 0.0254 |
| VASP | r2scan+rvv10 (spin) | 500 | Sr10Cl20 | 27.607 | 5 | −397.52460 |  | 0.0449 |
| VASP | r2scan+rvv10 | 600 | Sr10Cl20 | 26.909 | 3 | −397.60434 | 0.050 | 0.0081 |
| VASP | r2scan+rvv10 | 600 | Sr10Cl20 | 26.909 | 8 | −397.60820 | 0.094 | 0.0077 |
| VASP | r2scan+rvv10 (spin) | 500 | Sr2Al2Cl1 | 28.929 | 8 | −63.33759 |  | 0.0195 |
| VASP | r2scan+rvv10 (spin) | 600 | Sr2Al2Cl1 | 28.344 | 10 | −63.42553 | 0.078 | 0.0334 |
| VASP | r2scan+rvv10 (spin) | 600 | Sr2Al2Cl1 | 28.344 | 10 | −63.42553 | 0.079 | 0.0334 |
| VASP | r2scan+rvv10 | 600 | Sr2Al2Cl1 | 28.344 | 48 | −63.46293 | 0.085 | 0.1249 |
